# Optical properties: Co3Mo5F26, polymorph S52

The nominal charges in Co3Mo5F26 are Co +2, Mo +4 and F -1.

Optical properties of Co3Mo5F26 in polymorph S52
Structure: S52 (Cm), 34 atoms
Spins: collinear, with opposed sublattices, the lowest order found in this cell; U − J: Co 2.5 eV, Mo 1.3 eV, as calculated in VASP for this composition (for Co chosen within the range tried to match HSE06's moment; for Mo chosen within the range tried to match half of HSE06's gap)
Method: independent electrons in r²SCAN+rVV10+U, shifted by 1.00 eV to HSE06's gap
Left out: excitons, local fields (not in the ±; a field response has them), transitions that need a phonon, spin–orbit coupling in the spectrum, bands over 27 eV up, transitions within an open shell
Not converged: absorption just above the edge, and so its onset and a film's efficiency
No result: spin–orbit coupling


VASP, diagonal of the static dielectric tensor before the shift (principal values and birefringence use the whole tensor)
     E(ev)        X           Y           Z
    0.000000    2.879205    2.916830    2.780216

VASP, HSE06's levels at the band edges (eV)
 spin component 1
 k-point     1 :       0.0000    0.0000    0.0000
  band No.  band energies     occupation
    153       1.8322      1.00000
    154       2.0630      1.00000
    155       3.8400      0.00000
    156       4.6555      0.00000
 spin component 1
 k-point     8 :       0.5000    0.5000    0.5000
  band No.  band energies     occupation
    153       1.8588      1.00000
    154       1.9204      1.00000
    155       3.8045      0.00000
    156       4.5934      0.00000

Direct transitions in r²SCAN+rVV10+U, with oscillator strengths f along x, y, z
lowest: 0.773 eV at Γ in spin 1, (Mo d 65% and F p 26%) → (Mo d 75% and F p 21%), f = 0.0000, 0.0001, 0.0004
no single one among the 20 lowest at each point (from at most the 11 highest filled bands to at most the 7 lowest empty ones) has f ≥ 0.05

First and highest prominent peaks of the mean ε₂ below 12 eV
3.84 eV: 0.57, Mo d → Mo d 39% and Co d → Mo d 24%
8.62 eV: 2.35, F p → Mo d 60% and F p → F p 12%
10.72 eV: 2.72, F p → Mo d 50% and F p → Co d 17%

Gap within each spin, in r²SCAN+U and in HSE06, both at 500 eV on a 2×2×2 mesh plus the band edges' points, with no rVV10 (eV)
spin 1: 0.73, 1.74
spin 2: 1.48, 2.51

Colour of daylight after 10 µm (CIELAB)
after the shift: L* 85, a* -57, b* 118
with no shift: L* 6, a* -13, b* 11

Values (± is the change between k-meshes, and at least the last digit)
Gap in r²SCAN+rVV10+U (eV): 0.74
Gap in HSE06 (eV): 1.74 ± 0.10
Least direct gap after the shift (eV): 1.77 ± 0.10
Mean electronic permittivity after the shift: 2.66 ± 0.02
Most that the missing bands could add to it, by the sum rule: 0.75
Mean permittivity with no shift: 2.86
Mean index at 1064 nm: 1.642 ± 0.006
Birefringence at 1064 nm without local fields: 0.036 ± 0.003
Energy at which absorption first reaches 1 per µm (eV): 2.85 ± 0.11
Absorption 0.5 eV above the least direct gap (1/µm): 0.0 ± 0.1
Ideal solar efficiency of a 500 nm film (%): 6.5 ± 0.7
Solar limit of a perfect absorber with the same gap (%): 28.3 ± 2.0



Wall time and hardware
r²SCAN+rVV10+U, self-consistent (for the spectrum; the 2 passes that it took to settle the electrons), in VASP at 600 eV, 34 atoms of S52 (Cm), 14 k-points, 186 bands: 3549 s on 60 CPU cores (AMD EPYC)
r²SCAN+rVV10+U, dielectric function at the held density (for the spectrum), in VASP at 600 eV, 34 atoms of S52 (Cm), 8 k-points, 300 bands: 259 s on 60 CPU cores (AMD EPYC)
r²SCAN+rVV10+U, dielectric function at the held density (for the spectrum), in VASP at 600 eV, 34 atoms of S52 (Cm), 14 k-points, 300 bands: 456 s on 60 CPU cores (AMD EPYC)
r²SCAN+rVV10+U, dipoles at single k-points at the held density (for the spectrum), in VASP at 600 eV, 34 atoms of S52 (Cm), 2 k-points, 240 bands: 142 s on 60 CPU cores (AMD EPYC)
r²SCAN+U, self-consistent (for HSE06's gap), in VASP at 500 eV, 34 atoms of S52 (Cm), 8 k-points, 195 bands: 363 s on 60 CPU cores (Intel(R) Xeon(R) Processor)
r²SCAN+U, continued with the band edges' points (for HSE06's gap), in VASP at 500 eV, 34 atoms of S52 (Cm), 9 k-points, 186 bands: 75 s on 60 CPU cores (Intel(R) Xeon(R) Processor)
HSE06, self-consistent from converged r²SCAN+U orbitals (for HSE06's gap), in VASP at 500 eV, 34 atoms of S52 (Cm), 9 k-points, 168 bands: 1169 s on 60 CPU cores (Intel(R) Xeon(R) Processor)
r²SCAN+U, self-consistent (for the error bar of HSE06's gap), in VASP at 500 eV, 34 atoms of S52 (Cm), 1 k-point, 195 bands: 63 s on 60 CPU cores (Intel(R) Xeon(R) Processor)
r²SCAN+U, continued with the band edges' points (for the error bar of HSE06's gap), in VASP at 500 eV, 34 atoms of S52 (Cm), 2 k-points, 195 bands: 42 s on 60 CPU cores (Intel(R) Xeon(R) Processor)
HSE06, self-consistent from converged r²SCAN+U orbitals (for the error bar of HSE06's gap; the 2 passes that it took to settle the electrons), in VASP at 500 eV, 34 atoms of S52 (Cm), 2 k-points, 180 bands: 251 s on 60 CPU cores (Intel(R) Xeon(R) Processor)

Further known sources of error: the limited number of empty bands.
